# A search under pressure: Zr2Si3Se9O

DFT here is VASP in r²SCAN+rVV10.

S16 at 2 GPa, as DFT relaxed it:
P1; a 3.554, b 14.811, c 19.856, α 88.3, β 89.8, γ 83.2
Zr 0.563 0.872 0.123
Zr 0.040 0.919 0.937
Zr 0.877 0.241 0.473
Zr 0.338 0.336 0.297
Zr 0.771 0.442 0.797
Zr 0.197 0.594 0.643
Si 0.239 0.523 0.976
Si 0.049 0.895 0.301
Si 0.563 0.876 0.796
Si 0.975 0.047 0.194
Si 0.493 0.003 0.540
Si 0.757 0.495 0.208
Si 0.420 0.147 0.652
Si 0.362 0.275 0.953
Si 0.686 0.624 0.497
Se 0.212 0.548 0.865
Se 0.561 0.869 0.371
Se 0.103 0.791 0.218
Se 0.220 0.570 0.160
Se 0.393 0.385 0.028
Se 0.609 0.785 0.890
Se 0.495 0.011 0.850
Se 0.105 0.791 0.046
Se 0.504 0.993 0.017
Se 0.697 0.605 0.014
Se 0.041 0.906 0.534
Se 0.451 0.099 0.449
Se 0.176 0.645 0.425
Se 0.838 0.344 0.188
Se 0.760 0.481 0.320
Se 0.895 0.212 0.335
Se 0.319 0.365 0.434
Se 0.429 0.142 0.175
Se 0.362 0.266 0.577
Se 0.906 0.180 0.977
Se 0.335 0.309 0.841
Se 0.072 0.860 0.723
Se 0.750 0.495 0.562
Se 0.636 0.719 0.585
Se 0.281 0.420 0.700
Se 0.685 0.618 0.738
Se 0.914 0.155 0.724
O 0.016 0.965 0.142
O 0.998 0.999 0.270
O 0.468 0.052 0.613
Zr has 7 Se/O at 2.28–2.85 Å; Si has 4 Se/O at 1.62–2.31 Å.

VASP's OSZICAR for S16 at 2 GPa, and the stress from its OUTCAR, to which the script adds a correction for the finite basis (the Pulay stress):
       N       E                     dE             d eps       ncg     rms          rms(c)
DAV:   1    -0.674323934579E+03   -0.67432E+03   -0.12637E+01  7728   0.107E+01    0.562E+00
DAV:   2    -0.673920596175E+03    0.40334E+00   -0.73800E-01  8584   0.360E+00    0.351E+00
DAV:   3    -0.673920298542E+03    0.29763E-03   -0.43850E-01  9120   0.171E+00    0.138E+00
DAV:   4    -0.673920763366E+03   -0.46482E-03   -0.47756E-02  9608   0.858E-01    0.307E-01
DAV:   5    -0.673920305717E+03    0.45765E-03   -0.10768E-02  8800   0.287E-01    0.123E-01
DAV:   6    -0.673920083445E+03    0.22227E-03   -0.17747E-03  9072   0.143E-01    0.567E-02
DAV:   7    -0.673920068728E+03    0.14717E-04   -0.41829E-04  9496   0.654E-02    0.238E-02
DAV:   8    -0.673920064548E+03    0.41803E-05   -0.54082E-05  6704   0.394E-02
   1 F= -.67392006E+03 E0= -.67392006E+03  d E =-.302074E-30
  in kB      12.02844    19.95203    20.22557    -0.01111    -0.04693    -0.07870
  external pressure =       17.40 kB  Pullay stress =        0.00 kB

S1 at 2 GPa, as DFT relaxed it:
Cm; a 28.803, b 3.562, c 20.949, α 90.0, β 92.6, γ 90.0
Zr 2a 0.563 0.000 0.921
Zr 2a 0.520 0.500 0.086
Zr 2a 0.872 0.000 0.511
Zr 2a 0.837 0.500 0.686
Zr 2a 0.765 0.000 0.195
Zr 2a 0.694 0.500 0.342
Si 2a 0.734 0.500 0.022
Si 2a 0.610 0.500 0.754
Si 2a 0.541 0.000 0.222
Si 2a 0.503 0.500 0.765
Si 2a 0.994 0.500 0.457
Si 2a 0.773 0.000 0.782
Si 2a 0.918 0.500 0.347
Si 2a 0.841 0.500 0.052
Si 2a 0.685 0.000 0.481
Se 2a 0.710 0.500 0.123
Se 2a 0.644 0.000 0.706
Se 2a 0.621 0.500 0.862
Se 2a 0.741 0.500 0.834
Se 2a 0.588 0.000 0.138
Se 2a 0.973 0.500 0.162
Se 2a 0.594 0.500 0.006
Se 2a 0.989 0.500 0.002
Se 2a 0.703 0.000 0.967
Se 2a 0.997 0.000 0.871
Se 2a 0.544 0.500 0.470
Se 2a 0.945 0.500 0.537
Se 2a 0.678 0.500 0.549
Se 2a 0.852 0.000 0.788
Se 2a 0.763 0.000 0.674
Se 2a 0.893 0.000 0.638
Se 2a 0.811 0.500 0.553
Se 2a 0.963 0.500 0.722
Se 2a 0.858 0.500 0.413
Se 2a 0.884 0.000 0.019
Se 2a 0.834 0.500 0.159
Se 2a 0.551 0.500 0.291
Se 2a 0.748 0.000 0.419
Se 2a 0.633 0.000 0.397
Se 2a 0.780 0.500 0.287
Se 2a 0.679 0.000 0.250
Se 2a 0.911 0.000 0.279
O 2a 0.790 0.500 0.016
O 2a 0.555 0.500 0.737
O 2a 0.968 0.500 0.386
Zr has 7 Se at 2.61–2.85 Å; Si has 4 Se/O at 1.62–2.30 Å.

VASP's OSZICAR for S1 at 2 GPa, and the stress from its OUTCAR, to which the script adds a correction for the finite basis (the Pulay stress):
       N       E                     dE             d eps       ncg     rms          rms(c)
DAV:   1    -0.674721235052E+03   -0.67472E+03   -0.12911E+01  3968   0.113E+01    0.576E+00
DAV:   2    -0.674272666326E+03    0.44857E+00   -0.83117E-01  4392   0.386E+00    0.355E+00
DAV:   3    -0.674278370031E+03   -0.57037E-02   -0.50251E-01  4568   0.192E+00    0.145E+00
DAV:   4    -0.674277667471E+03    0.70256E-03   -0.52220E-02  4848   0.102E+00    0.362E-01
DAV:   5    -0.674277639775E+03    0.27696E-04   -0.15039E-02  4704   0.327E-01    0.139E-01
DAV:   6    -0.674277374621E+03    0.26515E-03   -0.20152E-03  4576   0.189E-01    0.603E-02
DAV:   7    -0.674277370126E+03    0.44941E-05   -0.66936E-04  4632   0.786E-02    0.343E-02
DAV:   8    -0.674277353434E+03    0.16692E-04   -0.12538E-04  3680   0.611E-02    0.119E-02
DAV:   9    -0.674277356795E+03   -0.33611E-05   -0.47236E-05  3120   0.187E-02
   1 F= -.67427736E+03 E0= -.67427736E+03  d E =-.118287E-10
  in kB      19.47189    12.46617    20.37145     0.00000    -0.00000    -0.16184
  external pressure =       17.44 kB  Pullay stress =        0.00 kB

S6 at 2 GPa, as DFT relaxed it:
Pm; a 13.981, b 3.565, c 21.251, α 90.0, β 93.5, γ 90.0
Zr 1b 0.650 0.500 0.056
Zr 1a 0.698 0.000 0.887
Zr 1b 0.917 0.500 0.434
Zr 1a 0.190 0.000 0.376
Zr 1b 0.164 0.500 0.844
Zr 1a 0.275 0.000 0.686
Si 1a 0.290 0.000 0.005
Si 1a 0.614 0.000 0.234
Si 1b 0.634 0.500 0.755
Si 1a 0.823 0.000 0.195
Si 1a 0.672 0.000 0.491
Si 1b 0.294 0.500 0.259
Si 1a 0.842 0.000 0.594
Si 1a 0.066 0.000 0.006
Si 1b 0.263 0.500 0.547
Se 1a 0.301 0.000 0.900
Se 1b 0.561 0.500 0.289
Se 1a 0.557 0.000 0.131
Se 1a 0.337 0.000 0.199
Se 1b 0.552 0.500 0.844
Se 1b 0.783 0.500 0.806
Se 1a 0.566 0.000 0.979
Se 1b 0.782 0.500 0.962
Se 1b 0.368 0.500 0.052
Se 1a 0.795 0.000 0.090
Se 1b 0.569 0.500 0.488
Se 1a 0.767 0.000 0.408
Se 1a 0.321 0.000 0.488
Se 1b 0.138 0.500 0.278
Se 1b 0.345 0.500 0.363
Se 1a 0.982 0.000 0.356
Se 1b 0.122 0.500 0.456
Se 1b 0.918 0.500 0.221
Se 1a 0.963 0.000 0.529
Se 1b 0.000 0.500 0.054
Se 1a 0.040 0.000 0.899
Se 1a 0.603 0.000 0.688
Se 1b 0.150 0.500 0.620
Se 1b 0.388 0.500 0.625
Se 1a 0.107 0.000 0.756
Se 1b 0.324 0.500 0.773
Se 1b 0.863 0.500 0.661
O 1a 0.180 0.000 0.025
O 1a 0.730 0.000 0.237
O 1a 0.737 0.000 0.557
Zr has 7 or 8 Se at 2.63–2.91 Å; Si has 4 or 5 Se/O at 1.62–2.67 Å.

VASP's OSZICAR for S6 at 2 GPa, and the stress from its OUTCAR, to which the script adds a correction for the finite basis (the Pulay stress):
       N       E                     dE             d eps       ncg     rms          rms(c)
DAV:   1    -0.674383602758E+03   -0.67438E+03   -0.13014E+01  3880   0.114E+01    0.577E+00
DAV:   2    -0.673925244625E+03    0.45836E+00   -0.84705E-01  4216   0.391E+00    0.355E+00
DAV:   3    -0.673930301643E+03   -0.50570E-02   -0.51600E-01  4504   0.196E+00    0.144E+00
DAV:   4    -0.673929715725E+03    0.58592E-03   -0.54997E-02  4816   0.102E+00    0.369E-01
DAV:   5    -0.673929631810E+03    0.83915E-04   -0.15244E-02  4664   0.332E-01    0.141E-01
DAV:   6    -0.673929361046E+03    0.27076E-03   -0.20386E-03  4552   0.183E-01    0.649E-02
DAV:   7    -0.673929352096E+03    0.89500E-05   -0.81179E-04  4608   0.927E-02    0.363E-02
DAV:   8    -0.673929331071E+03    0.21025E-04   -0.12908E-04  3712   0.611E-02    0.141E-02
DAV:   9    -0.673929331843E+03   -0.77206E-06   -0.67147E-05  3568   0.205E-02
   1 F= -.67392933E+03 E0= -.67392933E+03  d E =-.611624E-16
  in kB      19.93381    12.50517    20.34692     0.00000     0.00000    -0.13296
  external pressure =       17.60 kB  Pullay stress =        0.00 kB

ZrSe2 at 2 GPa, as DFT relaxed it:
P-3m1; a 3.765, b 3.765, c 5.968, α 90.0, β 90.0, γ 120.0
Zr 1a 0.000 0.000 0.000
Se 2d 0.333 0.667 0.737
Zr has 6 Se at 2.68 Å.

VASP's OSZICAR for ZrSe2 at 2 GPa, and the stress from its OUTCAR, to which the script adds a correction for the finite basis (the Pulay stress):
       N       E                     dE             d eps       ncg     rms          rms(c)
DAV:   1    -0.574759375333E+02   -0.57476E+02   -0.20935E+00  2320   0.587E+00    0.139E+00
DAV:   2    -0.573551850213E+02    0.12075E+00   -0.59642E-01  2592   0.231E+00    0.484E-01
DAV:   3    -0.573558386156E+02   -0.65359E-03   -0.27197E-02  2256   0.857E-01    0.227E-01
DAV:   4    -0.573553259976E+02    0.51262E-03   -0.53596E-03  2464   0.362E-01    0.714E-02
DAV:   5    -0.573554266546E+02   -0.10066E-03   -0.25489E-04  2128   0.798E-02    0.205E-02
DAV:   6    -0.573554217165E+02    0.49381E-05   -0.33205E-05  2592   0.273E-02    0.399E-03
DAV:   7    -0.573554217945E+02   -0.77938E-07   -0.21533E-06  2416   0.822E-03
   1 F= -.57355422E+02 E0= -.57355422E+02  d E =-.149792E-15
  in kB      14.60982    14.60982    19.32414    -0.00000     0.00000     0.00000
  external pressure =       16.18 kB  Pullay stress =        0.00 kB

SiSe2 at 2 GPa, as DFT relaxed it:
Cmce; a 10.916, b 11.145, c 4.794, α 90.0, β 90.0, γ 90.0
Si 8d 0.869 0.000 0.500
Se 8f 0.500 0.121 0.237
Se 8e 0.750 0.871 0.250
Si has 4 Se at 2.27–2.28 Å.

VASP's OSZICAR for SiSe2 at 2 GPa, and the stress from its OUTCAR, to which the script adds a correction for the finite basis (the Pulay stress):
       N       E                     dE             d eps       ncg     rms          rms(c)
DAV:   1    -0.154068608405E+03   -0.15407E+03   -0.16794E+00  1272   0.603E+00    0.308E+00
DAV:   2    -0.154028483623E+03    0.40125E-01   -0.81549E-02  1424   0.124E+00    0.214E+00
DAV:   3    -0.154031153948E+03   -0.26703E-02   -0.62376E-02  1420   0.765E-01    0.424E-01
DAV:   4    -0.154029173103E+03    0.19808E-02   -0.12655E-02  1364   0.454E-01    0.185E-01
DAV:   5    -0.154029074505E+03    0.98597E-04   -0.11447E-03  1388   0.150E-01    0.607E-02
DAV:   6    -0.154029069215E+03    0.52906E-05   -0.96614E-05  1624   0.386E-02    0.231E-02
DAV:   7    -0.154029066958E+03    0.22567E-05   -0.14077E-05  1268   0.124E-02
   1 F= -.15402907E+03 E0= -.15402907E+03  d E =-.124048E-16
  in kB      18.54152    19.14260    21.35410     0.00000     0.00000     0.00000
  external pressure =       19.68 kB  Pullay stress =        0.00 kB

SiO2 at 2 GPa, as DFT relaxed it:
P3221; a 4.789, b 4.789, c 5.320, α 90.0, β 90.0, γ 120.0
Si 3a 0.000 0.458 0.333
O 6c 0.119 0.713 0.563
Si has 4 O at 1.61–1.62 Å.

VASP's OSZICAR for SiO2 at 2 GPa, and the stress from its OUTCAR, to which the script adds a correction for the finite basis (the Pulay stress):
       N       E                     dE             d eps       ncg     rms          rms(c)
DAV:   1    -0.881000949855E+02   -0.88100E+02   -0.13429E+00  3280   0.843E+00    0.304E+00
DAV:   2    -0.880720518855E+02    0.28043E-01   -0.10202E-01  3904   0.251E+00    0.250E+00
DAV:   3    -0.880684523797E+02    0.35995E-02   -0.27020E-02  4064   0.882E-01    0.673E-01
DAV:   4    -0.880680535883E+02    0.39879E-03   -0.31727E-03  4320   0.587E-01    0.220E-01
DAV:   5    -0.880679840337E+02    0.69555E-04   -0.34503E-04  3632   0.111E-01    0.809E-02
DAV:   6    -0.880679961059E+02   -0.12072E-04   -0.29226E-05  3888   0.337E-02    0.496E-02
DAV:   7    -0.880679985030E+02   -0.23970E-05   -0.58195E-06  2928   0.257E-02
   1 F= -.88067999E+02 E0= -.88067999E+02  d E =-.251306E-23
  in kB      16.21076    16.21076    16.03611     0.00000     0.00000     0.00000
  external pressure =       16.15 kB  Pullay stress =        0.00 kB
